# HSE06 under pressure for F1-1: BaSr2Br3Cl3

Its self-consistent runs, the preliminary ones and those for corrections included. Energies and band edges depend on the cutoff and k-points, and different programs and functionals share no zero. A gap that is reported also takes in k-points off these meshes
| Program | Functional | Cutoff (eV) | Cell | Å³/atom | k-points | Energy (eV) | Band edges on its mesh (eV) | Pressure (GPa) | Largest force (eV/Å) |
| --- | --- | --- | --- | --- | --- | --- | --- | --- | --- |
| Our DFT code | r2scan+rvv10 | 500 | Ba4Sr8Br12Cl12 | 28.379 | 23 | −98868.08762 | 4.1691 9.1899 | −0.069 | 0.0023 |
| Our DFT code | r2scan+rvv10 | 500 | Ba4Sr8Br12Cl12 | 28.664 | 23 | −98868.06417 | 4.0733 9.0960 | −0.432 | 0.0010 |
| Our DFT code | r2scan+rvv10 | 500 | Ba4Sr8Br12Cl12 | 28.664 | 23 | −98868.06244 | 4.0534 9.0874 | −0.460 | 0.0003 |
| Our DFT code | r2scan+rvv10 | 500 | Ba4Sr8Br12Cl12 | 28.664 | 23 | −98868.06273 | 4.0648 9.1092 | −0.438 | 0.0022 |
| Our DFT code | r2scan+rvv10 | 500 | Ba4Sr8Br12Cl12 | 28.379 | 23 | −98868.07666 | 4.1621 9.1724 | −0.083 | 0.0018 |
| Our DFT code | r2scan+rvv10 | 500 | Ba4Sr8Br12Cl12 | 28.379 | 23 | −98868.07880 | 4.1626 9.2125 | −0.067 | 0.0020 |
| Our DFT code | r2scan+rvv10 | 500 | Ba4Sr8Br12Cl12 | 28.379 | 23 | −98868.07606 | 4.1747 9.1818 | −0.056 | 0.0016 |
| Our DFT code | r2scan+rvv10 | 500 | Ba4Sr8Br12Cl12 | 27.817 | 23 | −98868.04618 | 4.3824 9.3738 | 0.740 | 0.0021 |
| Our DFT code | r2scan+rvv10 | 500 | Ba4Sr8Br12Cl12 | 28.953 | 23 | −98868.03055 | 3.9613 9.0092 | −0.803 | 0.0009 |
| Our DFT code | hse06 | 500 | Ba4Sr8Br12Cl12 | 28.379 | 4 | −98663.23864 | 3.7083 9.4471 |  |  |
| Our DFT code | r2scan+rvv10 | 500 | Ba4Sr8Br12Cl12 | 27.817 | 7 | −98868.04586 | 4.3824 9.3738 |  |  |
| Our DFT code | r2scan+rvv10 | 500 | Ba4Sr8Br12Cl12 | 28.379 | 7 | −98868.08734 | 4.1691 9.1899 |  |  |
| Our DFT code | r2scan+rvv10 | 500 | Ba4Sr8Br12Cl12 | 28.953 | 7 | −98868.03025 | 3.9614 9.0092 |  |  |
| Our DFT code | hse06 | 500 | Ba4Sr8Br12Cl12 | 27.817 | 4 | −98663.06684 | 3.9199 9.6274 |  |  |
| Our DFT code | hse06 | 500 | Ba4Sr8Br12Cl12 | 28.379 | 4 | −98663.23874 | 3.7083 9.4462 |  |  |
| Our DFT code | hse06 | 500 | Ba4Sr8Br12Cl12 | 28.953 | 4 | −98663.31687 | 3.5022 9.2682 |  |  |
